# Thermal conductivity of the lattice: SrMnAg2I8, polymorph F1

The nominal charges in SrMnAg2I8 are Sr +2, Mn +4, Ag +1 and I -1.

Thermal conductivity of the lattice of polymorph F1, from three-phonon and isotope scattering in the learned potential (phono3py, relaxation times, with the terms between branches)
Polymorph F1's values are those of ordering F1-1 (P2_1, 24 atoms) alone. It stands for 100% of the weight at 300 K, which is its own and that of any other orderings that weren't calculated and are assigned to it. It is periodic, so disorder among the sites isn't included.
| T (K) | Mean over directions (W/(m K)) | Share from coherence between branches |
| --- | --- | --- |
| 100 | 0.438 | 23% |
| 200 | 0.295 | 43% |
| 300 | 0.251 | 55% |
| 600 | 0.209 | 73% |
| 900 | 0.195 | 81% |

At 300 K, in W/(m K)
| Mean | Error bar | Along a | Along b | Along c | Mean with 30 nm grains |
| --- | --- | --- | --- | --- | --- |
| 0.25 | ±0.03 | 0.131 | 0.395 | 0.223 | 0.232 |

Sources of the error bar of F1, added in quadrature
| Source | Arithmetic | Change (W/(m K)) |
| --- | --- | --- |
| Mesh, carried on to an endless one | (0.251 − 0.235)/(∛(252/80) − 1) | 0.034 |
| Range of the constants | 0.242 − 0.235 | 0.007 |

Diffusivity κ/C and effusivity √(κC) of F1, from the mean conductivity and the harmonic heat capacity
| T (K) | κ (W/(m K)) | C (MJ/(m³ K)) | Diffusivity (mm²/s) | Effusivity (W √s/(m² K)) |
| --- | --- | --- | --- | --- |
| 100 | 0.438 | 1.02 | 0.431 | 670 |
| 300 | 0.251 | 1.15 | 0.219 | 540 |
| 600 | 0.209 | 1.16 | 0.180 | 490 |

The modes of F1 at 300 K, with medians weighted by the heat carried as particles
| Median frequency (THz) | Speed (km/s) | Lifetime (ps) | Mean free path (nm) |
| --- | --- | --- | --- |
| 0.7 | 0.69 | 3.7 | 2.1 |

Anharmonicity of F1
| T (K) | Width ÷ frequency, capped at 100%, mean by heat capacity | Heat capacity in overdamped modes | Anharmonic share of the rms force |
| --- | --- | --- | --- |
| 100 | 2.5% | 0.0% | 24% |
| 300 | 7.6% | 0.0% | 40% |
| 600 | 15.3% | 0.0% | 49% |

Limits and warnings
The bar is the mean's alone, and covers the mesh and the range of the third-order constants, but those constants weren't tested against DFT for F1. It doesn't cover the harmonic supercell's size, four-phonon scattering, the shift of frequencies with temperature or defects, which may matter more.
A screw axis or glide plane pairs bands on the zone's faces. Where the mesh has points there, their heat can be counted as coherence, so that share may be too high and the particle part too low. The total is hardly affected, but the figures for grains and free paths rest on the particle part.
The potential has no spins, so magnetic order, its heat capacity and its coupling to the lattice are left out.
In F1 40% of the rms force at 300 K isn't harmonic, so its values at that temperature and above are rough.
No separate long-range electric term is added to the phonons, so the splitting of longitudinal from transverse optical modes is missing at Γ and rough near it.
The values are for a perfect crystal, and assume that the phase survives at each temperature.

Wall time and hardware
The test of anharmonicity, the third-order constants and phono3py's three runs, in the learned potential, for F1 (24 atoms in the cell): 377 s on one H100 and 20 CPU cores, both shared with up to five other calculations.


